# Local structure and the atoms' vibrations: Na4SrTe2F2, polymorph S134

The nominal charges in Na4SrTe2F2 are Na +1, Sr +2, Te -2 and F -1.

Local structure and the atoms' vibrations of polymorph S134: near contacts, from the learned potential's harmonic phonons
| Pair | Contacts in the primitive cell | Mean length (Å) | Static variance (Å²) | Thermal σ² at 20 K (Å²) | At 300 K | Range of lengths (Å) | Range of σ² at 300 K |
| --- | --- | --- | --- | --- | --- | --- | --- |
| Na–F | 14 | 2.303 | 0.0016 | 0.0073 | 0.0162 | 2.252 to 2.345 | 0.0141 to 0.0183 |
| Sr–F | 4 | 2.426 | 0.0011 | 0.0042 | 0.0082 | 2.393 to 2.459 | 0.0067 to 0.0098 |
| Na–Te from 2.99 Å | 4 | 2.986 | 0.0000 | 0.0044 | 0.0113 | 2.986 to 2.986 | 0.0113 to 0.0113 |
| Na–Te from 3.24 Å | 24 | 3.288 | 0.0045 | 0.0071 | 0.0284 | 3.237 to 3.433 | 0.0219 to 0.0435 |
| Sr–Te | 8 | 3.308 | 0.0003 | 0.0027 | 0.0105 | 3.290 to 3.327 | 0.0099 to 0.0111 |

The atoms' vibrations in S134, where β is the reduced partition function ratio for a nominal isotope one unit heavier than the element's mean mass
| Element | Kinetic energy at 300 K (meV) | Mean force constant (N/m) | 1000 ln β per mass unit at 300 K | At 600 K |
| --- | --- | --- | --- | --- |
| F | 42.60 | 59 | 7.40 | 1.88 |
| Na | 40.88 | 39 | 3.39 | 0.86 |
| Sr | 40.12 | 95 | 0.59 | 0.15 |
| Te | 39.41 | 64 | 0.19 | 0.05 |

Limits and warnings
The motion is harmonic, so the peaks are symmetric. These values have no error bar of their own. In a shaken cell the potential's harmonic forces are 0.98 times r²SCAN+rVV10's, and σ² goes as the inverse square root of that ratio when cold and as its inverse when hot.
In S134 54% of the rms force at 600 K isn't harmonic, so its values at that temperature and above are rough.
No separate long-range electric term is added to the phonons, so the splitting of longitudinal from transverse optical modes is missing at Γ and rough near it.

Wall time and hardware
The phonons, the pair distributions and the neutron spectra together, in the learned potential, for S134 (18 atoms in the cell): 17 s on one H100 and 20 CPU cores, both shared with up to five other calculations.
